# Thermal conductivity of the lattice: NaInAgHgO2, polymorph S175

The nominal charges in NaInAgHgO2 are Na +1, In +1, Ag +1, Hg +1 and O -2.

Thermal conductivity of the lattice of polymorph S175, from three-phonon and isotope scattering in the learned potential (phono3py, relaxation times, with the terms between branches)
| T (K) | Mean over directions (W/(m K)) | Share from coherence between branches |
| --- | --- | --- |
| 100 | 4.30 | 7% |
| 200 | 2.45 | 17% |
| 300 | 1.78 | 24% |
| 600 | 1.11 | 39% |
| 900 | 0.868 | 48% |

At 300 K, in W/(m K)
| Mean | Error bar | Along a | Along b | Along c | Mean with 30 nm grains |
| --- | --- | --- | --- | --- | --- |
| 1.8 | ±0.3 | 2.45 | 2.55 | 0.366 | 1.49 |

Sources of the error bar of S175, added in quadrature
| Source | Arithmetic | Change (W/(m K)) |
| --- | --- | --- |
| Mesh, carried on to an endless one | (1.782 − 1.661)/(∛(336/120) − 1) | 0.296 |
| Range of the constants | 1.611 − 1.661 | −0.050 |

Diffusivity κ/C and effusivity √(κC) of S175, from the mean conductivity and the harmonic heat capacity
| T (K) | κ (W/(m K)) | C (MJ/(m³ K)) | Diffusivity (mm²/s) | Effusivity (W √s/(m² K)) |
| --- | --- | --- | --- | --- |
| 100 | 4.30 | 1.43 | 3.00 | 2480 |
| 300 | 1.78 | 2.36 | 0.754 | 2050 |
| 600 | 1.11 | 2.60 | 0.425 | 1700 |

The modes of S175 at 300 K, with medians weighted by the heat carried as particles
| Median frequency (THz) | Speed (km/s) | Lifetime (ps) | Mean free path (nm) |
| --- | --- | --- | --- |
| 3.8 | 2.52 | 2.8 | 7.0 |

Anharmonicity of S175
| T (K) | Width ÷ frequency, capped at 100%, mean by heat capacity | Heat capacity in overdamped modes | Anharmonic share of the rms force |
| --- | --- | --- | --- |
| 100 | 4.6% | 0.0% | 20% |
| 300 | 10.2% | 0.1% | 31% |
| 600 | 18.9% | 0.9% | 62% |

Limits and warnings
The bar is the mean's alone, and covers the mesh and the range of the third-order constants, but those constants weren't tested against DFT for S175. It doesn't cover the harmonic supercell's size, four-phonon scattering, the shift of frequencies with temperature or defects, which may matter more.
In S175 the modes' widths at 300 K average 10% of their frequencies, counting none as over 100%, and modes wider than their frequency hold 0.1% of the heat capacity. The theory takes the widths to be small, so the value is far rougher than its bar.
This is the lattice's part alone. If it is a metal, as in the DFT that relaxed it, the electrons carry heat too and scatter the phonons, and both are left out.
In S175 62% of the rms force at 600 K isn't harmonic, so its values at that temperature and above are rough.
For Hg in S175 54% of the rms force isn't harmonic at 300 K, so that element's motion is rough from there.
No separate long-range electric term is added to the phonons, so the splitting of longitudinal from transverse optical modes is missing at Γ and rough near it.
The values are for a perfect crystal, and assume that the phase survives at each temperature.

Wall time and hardware
The test of anharmonicity, the third-order constants and phono3py's three runs, in the learned potential, for S175 (24 atoms in the cell): 769 s on one H100 and 20 CPU cores, both shared with up to five other calculations.




Further known sources of error: the mesh of k-points or wave vectors.